# A shear to the peak of the stress for F1-1: LuTiFeIrPt

Its self-consistent runs, the preliminary ones and those for corrections included. Energies and band edges depend on the cutoff and k-points, and different programs and functionals share no zero
| Program | Functional | Cutoff (eV) | Cell | Å³/atom | k-points | Energy (eV) | Pressure (GPa) | Largest force (eV/Å) |
| --- | --- | --- | --- | --- | --- | --- | --- | --- |
| Our DFT code | r2scan+rvv10 (spin) | 500 | Lu4Ti4Fe4Ir4Pt4 | 16.299 | 14 | −184853.00188 | 0.680 | 0.4108 |
| Our DFT code | r2scan+rvv10 (spin) | 500 | Lu4Ti4Fe4Ir4Pt4 | 16.249 | 40 | −184853.17774 | 0.004 | 0.0007 |
| Our DFT code | r2scan+rvv10 (spin) | 500 | Lu4Ti4Fe4Ir4Pt4 | 16.249 | 75 | −184853.17321 | 0.015 | 0.0032 |
| Our DFT code | r2scan+rvv10 (spin) | 500 | Lu4Ti4Fe4Ir4Pt4 | 16.249 | 96 | −184853.15597 | 0.037 | 0.0004 |
| Our DFT code | r2scan+rvv10 (spin) | 500 | Lu4Ti4Fe4Ir4Pt4 | 16.412 | 96 | −184853.13403 | −1.467 | 0.0012 |
| Our DFT code | r2scan+rvv10 (spin) | 500 | Lu4Ti4Fe4Ir4Pt4 | 16.412 | 96 | −184853.13247 | −1.528 | 0.0011 |
| Our DFT code | r2scan+rvv10 (spin) | 500 | Lu4Ti4Fe4Ir4Pt4 | 16.412 | 96 | −184853.13383 | −1.749 | 0.0019 |
| Our DFT code | r2scan+rvv10 (spin) | 500 | Lu4Ti4Fe4Ir4Pt4 | 16.245 | 96 | −184853.15691 | 0.002 | 0.0014 |
| Our DFT code | r2scan+rvv10 (spin) | 500 | Lu4Ti4Fe4Ir4Pt4 | 16.232 | 96 | −184852.92968 | 0.226 | 0.0019 |
| Our DFT code | r2scan+rvv10 (spin) | 500 | Lu4Ti4Fe4Ir4Pt4 | 16.267 | 96 | −184852.93518 | −0.010 | 0.0019 |
| Our DFT code | r2scan+rvv10 (spin) | 500 | Lu4Ti4Fe4Ir4Pt4 | 16.295 | 96 | −184852.24842 | 0.609 | 0.0023 |
| Our DFT code | r2scan+rvv10 (spin) | 500 | Lu4Ti4Fe4Ir4Pt4 | 16.337 | 96 | −184852.25214 | 0.011 | 0.0062 |
| Our DFT code | r2scan+rvv10 (spin) | 500 | Lu4Ti4Fe4Ir4Pt4 | 16.342 | 96 | −184852.25335 | 0.002 | 0.0041 |
| Our DFT code | r2scan+rvv10 (spin) | 500 | Lu4Ti4Fe4Ir4Pt4 | 16.414 | 96 | −184851.21352 | 0.598 | 0.0039 |
| Our DFT code | r2scan+rvv10 (spin) | 500 | Lu4Ti4Fe4Ir4Pt4 | 16.457 | 96 | −184851.20603 | −0.032 | 0.0028 |
| Our DFT code | r2scan+rvv10 (spin) | 500 | Lu4Ti4Fe4Ir4Pt4 | 16.449 | 96 | −184851.19554 | −0.080 | 0.0096 |
| Our DFT code | r2scan+rvv10 (spin) | 500 | Lu4Ti4Fe4Ir4Pt4 | 16.442 | 96 | −184851.19293 | −0.011 | 0.0065 |
| Our DFT code | r2scan+rvv10 (spin) | 500 | Lu4Ti4Fe4Ir4Pt4 | 16.533 | 96 | −184849.84087 | 0.271 | 0.0003 |
| Our DFT code | r2scan+rvv10 (spin) | 500 | Lu4Ti4Fe4Ir4Pt4 | 16.553 | 96 | −184849.83868 | 0.025 | 0.0032 |
| Our DFT code | r2scan+rvv10 (spin) | 500 | Lu4Ti4Fe4Ir4Pt4 | 16.655 | 96 | −184848.30233 | 0.306 | 0.0002 |
| Our DFT code | r2scan+rvv10 (spin) | 500 | Lu4Ti4Fe4Ir4Pt4 | 16.693 | 96 | −184848.30811 | −0.047 | 0.0022 |
| Our DFT code | r2scan+rvv10 (spin) | 500 | Lu4Ti4Fe4Ir4Pt4 | 16.824 | 96 | −184846.75802 | 0.058 | 0.0068 |
| Our DFT code | r2scan+rvv10 (spin) | 500 | Lu4Ti4Fe4Ir4Pt4 | 16.784 | 96 | −184846.68585 | 0.203 | 0.0004 |
| Our DFT code | r2scan+rvv10 (spin) | 500 | Lu4Ti4Fe4Ir4Pt4 | 16.811 | 96 | −184846.70603 | −0.001 | 0.0037 |
| Our DFT code | r2scan+rvv10 (spin) | 500 | Lu4Ti4Fe4Ir4Pt4 | 16.625 | 96 | −184849.08690 | −0.026 | 0.0073 |
